# Phonons of MgBr2 in DFT: Ba5MgZnFeAgBr18

Calculated with VASP (r²SCAN+rVV10) and phonopy.

## The displacements

| Run | Atom | Displacement (Å) | Energy above the undisplaced cell (meV) | Restoring force over displacement (eV/Å²) | Electronic steps |
| --- | --- | --- | --- | --- | --- |
| 1 | Mg 1 | 0.0151 0.0044 −0.0124 | 0.96 | 4.784 | 11 |
| 2 | Br 14 | 0.0151 0.0044 −0.0124 | 0.94 | 4.467 | 11 |
| 3 | Br 14 | −0.0151 −0.0044 0.0124 | 0.81 | 4.328 | 11 |
| 4 | Mg 1 | −0.0151 −0.0044 0.0124 | 0.96 | 4.784 | 11 |

## The run that the report quotes

```
DAV:   5    -0.458786886010E+03    0.61226E-03   -0.10760E-03   328   0.829E-02    0.112E-01
DAV:   6    -0.458786464150E+03    0.42186E-03   -0.15471E-03   328   0.746E-02    0.501E-02
DAV:   7    -0.458786463852E+03    0.29750E-06   -0.12644E-04   320   0.248E-02    0.250E-02
DAV:   8    -0.458786471724E+03   -0.78717E-05   -0.14481E-05   336   0.829E-03    0.111E-02
DAV:   9    -0.458786475529E+03   -0.38048E-05   -0.30161E-06   232   0.385E-03    0.482E-03
DAV:  10    -0.458786479182E+03   -0.36530E-05   -0.50521E-06   296   0.437E-03    0.147E-03
DAV:  11    -0.458786478323E+03    0.85888E-06   -0.40169E-07   192   0.161E-03
   1 F= -.45878648E+03 E0= -.45878648E+03  d E =-.281129E-13
```

```
  FREE ENERGIE OF THE ION-ELECTRON SYSTEM (eV)
  ---------------------------------------------------
  free  energy   TOTEN  =      -458.78647832 eV

  energy  without entropy=     -458.78647832  energy(sigma->0) =     -458.78647832
 POSITION                                       TOTAL-FORCE (eV/Angst)
 -----------------------------------------------------------------------------------
      0.01507      0.00435     -0.01240        -0.077757     -0.022411      0.051925
      3.82322      2.20734     -6.29109         0.012162      0.002778      0.003945
     -0.00000      2.20734     -6.29109         0.002963      0.000422     -0.000274
     -3.82323      2.20734     -6.29109        -0.007397     -0.007609      0.011186
     -0.00000      4.41468    -12.58219         0.003881      0.007331      0.002397
      1.91161     -1.10367     -6.29109         0.003154      0.001424     -0.000703
     -1.91161     -1.10367     -6.29109        -0.001414     -0.000495      0.002017
      1.91161      1.10367    -12.58219        -0.001434     -0.000532      0.002028
     -1.91161      1.10367    -12.58219         0.003213      0.001433     -0.000678
     -0.00000     -4.41468     -6.29109         0.003844      0.007327      0.002502
      3.82322     -2.20734    -12.58219        -0.007360     -0.007622      0.011086
     -0.00000     -2.20734    -12.58219         0.002931      0.000466     -0.000260
     -3.82323     -2.20734    -12.58219         0.012229      0.002805      0.003964
      1.91161      5.51835    -11.08469         0.005903      0.012383     -0.012664
      3.82322      0.00000     -4.79360        -0.002780     -0.001598      0.005310
     -0.00000      0.00000     -4.79360        -0.000402      0.000047      0.005053
      3.82322      2.20734    -11.08469         0.001429     -0.001089      0.003624
     -0.00000      2.20734    -11.08469        -0.000626     -0.000896      0.004727
     -3.82323      2.20734    -11.08469        -0.000948     -0.000792      0.005580
     -1.91161     -3.31101     -4.79360         0.001819     -0.000657      0.002641
      1.91161     -1.10367    -11.08469        -0.000846      0.001918      0.004289
     -1.91162     -1.10367    -11.08469        -0.001358     -0.000109      0.004912
     -5.73484     -1.10367    -11.08469         0.007571      0.002580      0.006718
      3.82322     -4.41468    -11.08469         0.018422     -0.005784     -0.018306
     -0.00000     -4.41468    -11.08469        -0.002625      0.000130      0.004817
     -1.91162      3.31101     -4.79360        -0.000929      0.001362      0.003095
      0.00000     -0.00000    -14.07968        -0.000415      0.000056     -0.004383
     -3.82322     -0.00000    -14.07968        -0.002579     -0.001718     -0.004541
     -1.91161     -5.51835     -7.78859         0.005674      0.013230     -0.022852
      1.91161     -3.31101    -14.07968        -0.000927      0.001606     -0.006710
      0.00000      4.41468     -7.78859        -0.002742      0.000127     -0.005098
     -3.82322      4.41468     -7.78859         0.020347     -0.006994     -0.029544
      5.73484      1.10367     -7.78859         0.007687      0.002575     -0.002984
      1.91161      1.10367     -7.78859        -0.001366     -0.000296     -0.004727
     -1.91161      1.10367     -7.78859        -0.000697      0.002042     -0.005359
      1.91161      3.31101    -14.07968         0.001623     -0.000771     -0.007182
      3.82323     -2.20734     -7.78859        -0.000924     -0.000703     -0.004339
      0.00000     -2.20734     -7.78859        -0.000810     -0.000790     -0.004916
     -3.82322     -2.20734     -7.78859         0.001483     -0.001174     -0.006297
 -----------------------------------------------------------------------------------
    total drift:                                0.000003      0.000005     -0.000007
```

## Frequencies at the wave vectors that the supercell holds, in THz

(−0.231, 0.308, 0.385): 1.57 1.97 2.84 3.02 3.88 4.37 6.28 7.19 8.87

(0.462, 0.385, 0.231): 2.52 3.00 3.14 3.40 3.91 4.38 6.02 6.75 8.67

Further known sources of error: the phonons' missing dipole–dipole term.
